# Self-consistent phonons for F1-79: BaSrV3PbO9

Its self-consistent runs, the preliminary ones and those for corrections included. Energies and band edges depend on the cutoff and k-points, and different programs and functionals share no zero
| Program | Functional | Cutoff (eV) | Cell | Å³/atom | k-points | Energy (eV) | Pressure (GPa) | Largest force (eV/Å) |
| --- | --- | --- | --- | --- | --- | --- | --- | --- |
| Our DFT code | r2scan+rvv10 (spin) | 500 | Ba4Sr4Pb4V12O36 | 11.628 | 6 | −141258.66140 | −0.332 | 0.4013 |
| Our DFT code | r2scan+rvv10 (spin) | 500 | Ba4Sr4Pb4V12O36 | 11.610 | 15 | −141258.77285 | 0.004 | 0.0077 |
| Our DFT code | r2scan+rvv10 (spin) | 500 | Ba4Sr4Pb4V12O36 | 11.610 | 30 | −141258.74284 | 0.032 | 0.0419 |
| Our DFT code | r2scan+rvv10 (spin) | 500 | Ba4Sr4Pb4V12O36 | 11.610 | 16 | −141258.75857 | 0.039 | 0.0273 |
| Our DFT code | r2scan+rvv10 (spin) | 500 | Ba8Sr8Pb8V24O72 | 11.775 | 8 | −282511.68737 | −0.045 | 2.0839 |
| Our DFT code | r2scan+rvv10 (spin) | 500 | Ba8Sr8Pb8V24O72 | 11.775 | 8 | −282512.01913 | −0.394 | 2.2902 |
| Our DFT code | r2scan+rvv10 (spin) | 500 | Ba8Sr8Pb8V24O72 | 11.775 | 8 | −282512.12726 | −0.242 | 2.0223 |
| Our DFT code | r2scan+rvv10 (spin) | 500 | Ba8Sr8Pb8V24O72 | 11.775 | 8 | −282512.96923 | −0.547 | 2.2880 |
| Our DFT code | r2scan+rvv10 (spin) | 500 | Ba8Sr8Pb8V24O72 | 11.775 | 8 | −282511.73854 | −0.303 | 3.5983 |
| Our DFT code | r2scan+rvv10 (spin) | 500 | Ba8Sr8Pb8V24O72 | 11.775 | 8 | −282511.62879 | 0.156 | 3.1506 |
| Our DFT code | r2scan+rvv10 (spin) | 500 | Ba8Sr8Pb8V24O72 | 11.775 | 8 | −282511.50589 | 0.250 | 2.7844 |
| Our DFT code | r2scan+rvv10 (spin) | 500 | Ba8Sr8Pb8V24O72 | 11.775 | 8 | −282511.37590 | −0.141 | 2.7672 |
| Our DFT code | r2scan+rvv10 (spin) | 500 | Ba8Sr8Pb8V24O72 | 11.775 | 8 | −282511.62383 | −0.137 | 2.2101 |
| Our DFT code | r2scan+rvv10 (spin) | 500 | Ba8Sr8Pb8V24O72 | 11.775 | 8 | −282511.70793 | −0.516 | 2.1434 |
| Our DFT code | r2scan+rvv10 (spin) | 500 | Ba8Sr8Pb8V24O72 | 11.775 | 8 | −282512.04869 | 0.027 | 2.1576 |
| Our DFT code | r2scan+rvv10 (spin) | 500 | Ba8Sr8Pb8V24O72 | 11.775 | 8 | −282512.48273 | −0.004 | 2.4652 |
| Our DFT code | r2scan+rvv10 (spin) | 500 | Ba8Sr8Pb8V24O72 | 11.775 | 8 | −282511.78213 | 0.008 | 2.5127 |
| Our DFT code | r2scan+rvv10 (spin) | 500 | Ba8Sr8Pb8V24O72 | 11.775 | 8 | −282511.43718 | 0.065 | 2.5473 |
